# Self-consistent phonons for S1: MnAsTe4F

Its self-consistent runs, the preliminary ones and those for corrections included. Energies and band edges depend on the cutoff and k-points, and different programs and functionals share no zero
| Program | Functional | Cutoff (eV) | Cell | Å³/atom | k-points | Energy (eV) | Pressure (GPa) | Largest force (eV/Å) |
| --- | --- | --- | --- | --- | --- | --- | --- | --- |
| Our DFT code | r2scan+rvv10 (spin) | 500 | Mn2As2Te8F2 | 26.613 | 13 | −75097.37907 | −0.233 | 0.0586 |
| Our DFT code | r2scan+rvv10 (spin) | 500 | Mn2As2Te8F2 | 26.469 | 20 | −75097.39146 | −0.000 | 0.0007 |
| Our DFT code | r2scan+rvv10 (spin) | 500 | Mn2As2Te8F2 | 26.469 | 46 | −75097.38418 | 0.001 | 0.0194 |
| Our DFT code | r2scan+rvv10 (spin) | 500 | Mn2As2Te8F2 | 26.480 | 39 | −75097.38467 | 0.002 | 0.0068 |
| Our DFT code | r2scan+rvv10 (spin) | 500 | Mn2As2Te8F2 | 26.480 | 48 | −75097.38375 | 0.004 | 0.0082 |
| Our DFT code | r2scan+rvv10 (spin) | 500 | Mn4As4Te16F4 | 26.724 | 24 | −150193.28790 | −0.501 | 1.6833 |
| Our DFT code | r2scan+rvv10 (spin) | 500 | Mn4As4Te16F4 | 26.724 | 24 | −150193.60245 | −0.130 | 1.2027 |
| Our DFT code | r2scan+rvv10 (spin) | 500 | Mn4As4Te16F4 | 26.724 | 24 | −150193.70219 | −0.615 | 1.1657 |
| Our DFT code | r2scan+rvv10 (spin) | 500 | Mn4As4Te16F4 | 26.724 | 24 | −150193.49481 | 0.180 | 1.7267 |
| Our DFT code | r2scan+rvv10 (spin) | 500 | Mn4As4Te16F4 | 26.724 | 24 | −150193.49707 | −0.714 | 1.3601 |
| Our DFT code | r2scan+rvv10 (spin) | 500 | Mn4As4Te16F4 | 26.724 | 24 | −150193.66320 | 0.160 | 1.4322 |
| Our DFT code | r2scan+rvv10 (spin) | 500 | Mn4As4Te16F4 | 26.724 | 24 | −150193.47357 | −0.417 | 2.1021 |
| Our DFT code | r2scan+rvv10 (spin) | 500 | Mn4As4Te16F4 | 26.724 | 24 | −150193.65951 | −1.105 | 1.1229 |
| Our DFT code | r2scan+rvv10 (spin) | 500 | Mn4As4Te16F4 | 26.724 | 24 | −150193.55199 | 0.195 | 1.7214 |
| Our DFT code | r2scan+rvv10 (spin) | 500 | Mn4As4Te16F4 | 26.724 | 24 | −150193.36820 | −0.461 | 1.5083 |
| Our DFT code | r2scan+rvv10 (spin) | 500 | Mn4As4Te16F4 | 26.724 | 24 | −150193.61978 | 0.086 | 1.5350 |
| Our DFT code | r2scan+rvv10 (spin) | 500 | Mn4As4Te16F4 | 26.724 | 24 | −150193.35325 | −1.171 | 1.1758 |
| Our DFT code | r2scan+rvv10 (spin) | 500 | Mn4As4Te16F4 | 26.724 | 24 | −150193.78568 | −0.061 | 0.9644 |
| Our DFT code | r2scan+rvv10 (spin) | 500 | Mn4As4Te16F4 | 26.724 | 24 | −150193.56187 | 0.159 | 0.9180 |
